# Searches of neighbouring compositions: Ca3Cr2Ga2O3F18

DFT here is VASP in r²SCAN+rVV10. “The potential” is a learned interatomic potential.

CaCrGaO2F8, as DFT relaxed it:
P-1; a 6.567, b 7.219, c 7.302, α 90.0, β 89.9, γ 69.8
Ca 2i 0.075 0.916 0.750
Cr 1f 0.500 0.000 0.500
Cr 1d 0.500 0.000 0.000
Ga 1h 0.500 0.500 0.500
Ga 1e 0.500 0.500 0.000
O 2i 0.002 0.535 0.241
O 2i 0.038 0.290 0.747
F 2i 0.226 0.667 0.560
F 2i 0.590 0.725 0.044
F 2i 0.773 0.332 0.059
F 2i 0.590 0.725 0.456
F 2i 0.205 0.028 0.454
F 2i 0.205 0.029 0.046
F 2i 0.436 0.950 0.750
F 2i 0.415 0.506 0.250
Ca has 8 O/F at 2.22–2.62 Å; Cr has 6 F at 1.89–1.94 Å; Ga has 6 F at 1.84–1.94 Å; O–O contacts of 1.20 Å.

The relaxation of CaCrGaO2F8 on the coarser k-mesh, printed by the script:
step   energy/eV  volume/Å³  force/(eV/Å)  pressure/GPa  cycles
   1  -219.76995     326.66        0.3169         0.735      26
   2  -219.76512    320.165        0.3332         1.922      15
   3  -219.79859    323.771        0.0522        -0.124      18
   4  -219.80112    324.933        0.0199        -0.029      17

VASP's OSZICAR for CaCrGaO2F8, on the final 4×4×3 k-mesh:
       N       E                     dE             d eps       ncg     rms          rms(c)
DAV:   1     0.554847244545E+04    0.55485E+04   -0.10143E+05 14760   0.217E+03
DAV:   2     0.929431661882E+03   -0.46190E+04   -0.44209E+04 18840   0.111E+03
DAV:   3    -0.170269092835E+03   -0.10997E+04   -0.10254E+04 25928   0.555E+02
DAV:   4    -0.318763842502E+03   -0.14849E+03   -0.14292E+03 28288   0.243E+02
DAV:   5    -0.329744038007E+03   -0.10980E+02   -0.10617E+02 28288   0.746E+01
DAV:   6    -0.331044253634E+03   -0.13002E+01   -0.12607E+01 28144   0.217E+01    0.560E+01
DAV:   7    -0.231093937036E+03    0.99950E+02   -0.13439E+02 24544   0.781E+01    0.371E+01
DAV:   8    -0.217808365717E+03    0.13286E+02   -0.25388E+01 27208   0.522E+01    0.255E+01
DAV:   9    -0.218554879892E+03   -0.74651E+00   -0.46359E+00 26160   0.149E+01    0.194E+01
DAV:  10    -0.219523590995E+03   -0.96871E+00   -0.77736E+00 25568   0.216E+01    0.105E+01
DAV:  11    -0.219663735316E+03   -0.14014E+00   -0.26002E+00 27064   0.107E+01    0.556E+00
DAV:  12    -0.219808750272E+03   -0.14501E+00   -0.54092E-01 25528   0.973E+00    0.143E+00
DAV:  13    -0.219802600739E+03    0.61495E-02   -0.10508E-01 26848   0.300E+00    0.689E-01
DAV:  14    -0.219803275859E+03   -0.67512E-03   -0.19356E-02 27536   0.144E+00    0.534E-01
DAV:  15    -0.219804097257E+03   -0.82140E-03   -0.35328E-03 26272   0.529E-01    0.425E-01
DAV:  16    -0.219804198803E+03   -0.10155E-03   -0.39004E-03 25648   0.640E-01    0.216E-01
DAV:  17    -0.219804150509E+03    0.48294E-04   -0.10498E-03 27312   0.374E-01    0.163E-01
DAV:  18    -0.219804053646E+03    0.96863E-04   -0.57797E-04 26592   0.215E-01    0.122E-01
DAV:  19    -0.219803987155E+03    0.66491E-04   -0.21831E-04 24144   0.107E-01    0.918E-02
DAV:  20    -0.219803840148E+03    0.14701E-03   -0.12600E-04 22120   0.859E-02    0.345E-02
DAV:  21    -0.219803863507E+03   -0.23359E-04   -0.43251E-05 17784   0.733E-02    0.399E-02
DAV:  22    -0.219803829154E+03    0.34354E-04   -0.13619E-05 14424   0.348E-02    0.283E-02
DAV:  23    -0.219803805746E+03    0.23408E-04   -0.68562E-06 13344   0.292E-02    0.140E-02
DAV:  24    -0.219803814556E+03   -0.88102E-05   -0.38884E-06 11920   0.259E-02    0.160E-02
DAV:  25    -0.219803802479E+03    0.12077E-04   -0.24310E-06 11504   0.234E-02    0.806E-03
DAV:  26    -0.219803809726E+03   -0.72462E-05   -0.19416E-06 11416   0.195E-02
   1 F= -.21980381E+03 E0= -.21980381E+03  d E =-.739620E-60  mag=     9.9999

CaCrGaOF8, as DFT relaxed it:
P1; a 6.421, b 6.789, c 7.219, α 80.6, β 89.3, γ 89.5
Ca 0.269 0.421 0.555
Ca 0.219 0.025 0.946
Cr 0.753 0.125 0.180
Cr 0.817 0.663 0.513
Ga 0.766 0.140 0.674
Ga 0.071 0.456 0.110
O 0.491 0.615 0.887
O 0.514 0.742 0.984
F 0.809 0.857 0.290
F 0.537 0.615 0.473
F 0.784 0.401 0.069
F 0.094 0.701 0.582
F 0.058 0.130 0.640
F 0.480 0.164 0.730
F 0.475 0.084 0.133
F 0.953 0.489 0.360
F 0.802 0.416 0.695
F 0.049 0.158 0.205
F 0.832 0.061 0.936
F 0.076 0.722 0.014
F 0.687 0.197 0.419
F 0.313 0.437 0.240
F 0.171 0.366 0.892
F 0.736 0.864 0.663
Ca has 7 or 8 O/F at 2.19–2.67 Å; Cr has 6 F at 1.85–1.96 Å; Ga has 6 F at 1.82–2.03 Å; O–O contacts of 1.21 Å.

The relaxation of CaCrGaOF8 on the coarser k-mesh, printed by the script:
step   energy/eV  volume/Å³  force/(eV/Å)  pressure/GPa  cycles
   1  -207.35099    312.367        0.3581         0.827      24
   2  -207.34444    306.159        0.3558         1.924      15
   3  -207.38253    310.469        0.0563        -0.109      18
   4  -207.38292    310.445        0.0361        -0.087      17

VASP's OSZICAR for CaCrGaOF8, on the final 4×4×3 k-mesh:
       N       E                     dE             d eps       ncg     rms          rms(c)
DAV:   1     0.526210539994E+04    0.52621E+04   -0.95396E+04 13872   0.217E+03
DAV:   2     0.908714761845E+03   -0.43534E+04   -0.41777E+04 17888   0.112E+03
DAV:   3    -0.153530046607E+03   -0.10622E+04   -0.99625E+03 24232   0.559E+02
DAV:   4    -0.298344808006E+03   -0.14481E+03   -0.14040E+03 26624   0.248E+02
DAV:   5    -0.309756205210E+03   -0.11411E+02   -0.10751E+02 26624   0.766E+01
DAV:   6    -0.311364436322E+03   -0.16082E+01   -0.15160E+01 26480   0.240E+01    0.560E+01
DAV:   7    -0.211641124849E+03    0.99723E+02   -0.20745E+02 23328   0.844E+01    0.291E+01
DAV:   8    -0.205903412684E+03    0.57377E+01   -0.13642E+01 26024   0.456E+01    0.234E+01
DAV:   9    -0.206695921744E+03   -0.79251E+00   -0.37191E+00 24416   0.140E+01    0.177E+01
DAV:  10    -0.207126768715E+03   -0.43085E+00   -0.50758E+00 25072   0.175E+01    0.993E+00
DAV:  11    -0.207297474893E+03   -0.17071E+00   -0.23601E+00 24480   0.130E+01    0.498E+00
DAV:  12    -0.207378479127E+03   -0.81004E-01   -0.61993E-01 23208   0.894E+00    0.164E+00
DAV:  13    -0.207381762135E+03   -0.32830E-02   -0.14793E-01 25384   0.398E+00    0.605E-01
DAV:  14    -0.207382945068E+03   -0.11829E-02   -0.15434E-02 25952   0.124E+00    0.579E-01
DAV:  15    -0.207383983715E+03   -0.10386E-02   -0.26635E-03 25280   0.372E-01    0.506E-01
DAV:  16    -0.207384232754E+03   -0.24904E-03   -0.25879E-03 23968   0.362E-01    0.244E-01
DAV:  17    -0.207384124607E+03    0.10815E-03   -0.99645E-04 25424   0.221E-01    0.111E-01
DAV:  18    -0.207384050460E+03    0.74147E-04   -0.46016E-04 25448   0.182E-01    0.816E-02
DAV:  19    -0.207384006534E+03    0.43926E-04   -0.14526E-04 21576   0.715E-02    0.713E-02
DAV:  20    -0.207383890295E+03    0.11624E-03   -0.82988E-05 18264   0.539E-02    0.268E-02
DAV:  21    -0.207383896852E+03   -0.65567E-05   -0.41333E-05 16672   0.591E-02
   1 F= -.20738390E+03 E0= -.20738390E+03  d E =-.333209E-83  mag=     7.9990

O, as DFT relaxed it:
C2/m; a 5.628, b 3.272, c 4.215, α 90.0, β 121.6, γ 90.0
O 4i 0.521 0.500 0.156
O–O contacts of 1.21 Å.

The relaxation of O on the coarser k-mesh, printed by the script:
step  energy/eV  volume/Å³  force/(eV/Å)  pressure/GPa  cycles
   1    -11.602     37.096        1.6861          -3.3      19
   2   -11.6032     36.359        1.6812        -3.323      12
   3   -11.6108     32.084        1.4125         -2.62      13
   4  -11.61164     31.813        1.3278         3.004      12
   5  -11.62405     36.474        0.3525        -0.935      14
   6  -11.62739     34.811        0.1658        -0.515      12
   7  -11.62689     31.366        0.0635          0.44      13
   8  -11.63092     33.064        0.2554        -0.515      13
   9  -11.63252     32.194          0.31        -0.506      11
  10  -11.63317      32.34        0.2846         0.635      12
  11  -11.63546     32.888        0.1296        -0.302      12
  12  -11.63578     32.996        0.1049        -0.259      11
  13  -11.63597     33.188        0.0408        -0.013      12
  14  -11.63599     33.132        0.0681        -0.212      12
  15  -11.63602     33.067        0.0033        -0.077      12

VASP's OSZICAR for O, on the final 13×12×9 k-mesh:
       N       E                     dE             d eps       ncg     rms          rms(c)
DAV:   1     0.924235187546E+02    0.92424E+02   -0.59968E+03 53452   0.733E+02
DAV:   2    -0.907791549631E+01   -0.10150E+03   -0.86574E+02 66642   0.289E+02
DAV:   3    -0.157691580353E+02   -0.66912E+01   -0.65895E+01 77135   0.691E+01
DAV:   4    -0.158821616989E+02   -0.11300E+00   -0.11291E+00 70098   0.115E+01
DAV:   5    -0.158847937027E+02   -0.26320E-02   -0.26316E-02 74327   0.192E+00
DAV:   6    -0.158848735420E+02   -0.79839E-04   -0.79832E-04 71868   0.349E-01    0.607E+00
DAV:   7    -0.115517171239E+02    0.43332E+01   -0.76151E-01 62070   0.124E+01    0.411E+00
DAV:   8    -0.116418191329E+02   -0.90102E-01   -0.29687E-01 72993   0.553E+00    0.193E+00
DAV:   9    -0.116138669820E+02    0.27952E-01   -0.87754E-02 82262   0.281E+00    0.983E-01
DAV:  10    -0.116348087841E+02   -0.20942E-01   -0.29323E-02 63256   0.196E+00    0.320E-01
DAV:  11    -0.116356508221E+02   -0.84204E-03   -0.21245E-03 70067   0.524E-01    0.127E-01
DAV:  12    -0.116357506184E+02   -0.99796E-04   -0.32597E-04 62289   0.226E-01    0.687E-02
DAV:  13    -0.116358714025E+02   -0.12078E-03   -0.10593E-04 60684   0.107E-01    0.123E-02
DAV:  14    -0.116358758479E+02   -0.44454E-05   -0.63748E-06 76452   0.201E-02    0.783E-03
DAV:  15    -0.116358775286E+02   -0.16807E-05   -0.58867E-06 61994   0.245E-02    0.395E-03
DAV:  16    -0.116358774535E+02    0.75158E-07   -0.82432E-07 63200   0.829E-03
   1 F= -.11635877E+02 E0= -.11635877E+02  d E =-.857000E-19  mag=     2.0000

The lowest states of the two searches for Ca3Cr2Ga2O4F18, in the potential:
group  atoms  Å³/atom  meV/atom
P1        58    13.93       0.0
P1        58    13.40       0.3
P1        58    13.39       0.4
P1        58    13.44       1.5
P1        58    13.92       1.5
P1        58    13.81       2.1
P1        58    14.08      13.7
P1        58    14.06      14.6
P1        58    14.28      20.2
P1        58    14.33      23.2
P1        58    14.59      23.2
P1        58    14.46      23.4

The lowest of them:
P1; a 7.225, b 9.812, c 11.564, α 83.4, β 83.0, γ 88.0
Ca 0.887 0.307 0.062
Ca 0.835 0.671 0.950
Ca 0.446 0.101 0.617
Ca 0.303 0.895 0.347
Ca 0.908 0.491 0.549
Ca 0.406 0.525 0.496
Cr 0.131 0.366 0.791
Cr 0.089 0.598 0.234
Cr 0.660 0.736 0.679
Cr 0.538 0.243 0.334
Ga 0.627 0.354 0.782
Ga 0.600 0.606 0.212
Ga 0.167 0.776 0.671
Ga 0.043 0.228 0.334
O 0.339 0.796 0.966
O 0.775 0.920 0.273
O 0.390 0.680 0.954
O 0.812 0.885 0.371
O 0.814 0.029 0.009
O 0.406 0.009 0.134
O 0.372 0.081 0.048
O 0.934 0.944 0.990
F 0.103 0.056 0.403
F 0.398 0.706 0.713
F 0.701 0.556 0.767
F 0.712 0.502 0.097
F 0.022 0.162 0.194
F 0.931 0.734 0.627
F 0.484 0.698 0.335
F 0.591 0.177 0.758
F 0.678 0.326 0.930
F 0.644 0.754 0.105
F 0.207 0.956 0.649
F 0.642 0.220 0.183
F 0.827 0.623 0.284
F 0.896 0.343 0.728
F 0.039 0.314 0.467
F 0.069 0.751 0.820
F 0.377 0.407 0.823
F 0.352 0.564 0.186
F 0.431 0.286 0.484
F 0.261 0.750 0.519
F 0.003 0.480 0.900
F 0.040 0.634 0.081
F 0.615 0.908 0.603
F 0.485 0.058 0.395
F 0.141 0.782 0.243
F 0.089 0.230 0.915
F 0.689 0.807 0.816
F 0.779 0.217 0.384
F 0.012 0.407 0.236
F 0.162 0.513 0.653
F 0.299 0.266 0.284
F 0.658 0.647 0.538
F 0.236 0.245 0.690
F 0.134 0.563 0.399
F 0.576 0.443 0.322
F 0.614 0.403 0.619
Ca has 5 to 8 O/F at 2.19–2.62 Å (uncounted ones from 2.64); Cr has 6 F at 1.84–2.02 Å; Ga has 5 or 6 F at 1.77–2.05 Å; O–O contacts of 1.20–1.21 Å.

The lowest states of the two searches for CaCrGaO2F8, in the potential:
group  atoms  Å³/atom  meV/atom
P-1       26    12.56       0.0
P-1       52    12.56       0.5
P1        26    12.56       0.5
P1        52    12.56       0.6
P1        26    12.56       6.8
P-1       26    12.33       8.1
P1        52    12.65      13.2
P1        26    12.51      16.1
Pm        26    12.52      17.4
P1        13    12.59      21.7
P1        13    12.59      21.7
P1        26    12.71      23.5

The lowest of them:
P-1; a 6.562, b 7.237, c 7.312, α 89.9, β 89.9, γ 70.2
Ca 2i 0.075 0.910 0.750
Cr 1f 0.500 0.000 0.500
Cr 1d 0.500 0.000 0.000
Ga 1h 0.500 0.500 0.500
Ga 1e 0.500 0.500 0.000
O 2i 0.002 0.537 0.241
O 2i 0.038 0.289 0.747
F 2i 0.229 0.663 0.560
F 2i 0.587 0.726 0.039
F 2i 0.771 0.336 0.059
F 2i 0.587 0.726 0.461
F 2i 0.206 0.027 0.454
F 2i 0.206 0.028 0.046
F 2i 0.434 0.956 0.750
F 2i 0.419 0.508 0.250
Ca has 8 O/F at 2.22–2.67 Å; Cr has 6 F at 1.89–1.93 Å; Ga has 6 F at 1.82–1.93 Å; O–O contacts of 1.20 Å.

The lowest states of the two searches for CaCrGaOF8, in the potential:
group  atoms  Å³/atom  meV/atom
P1        24    13.02       0.0
P-1       48    14.32       1.6
P1        48    14.32       1.8
P-1       48    14.29       1.9
P1        48    14.44       2.5
P1        48    14.66       3.3
P-1       24    12.53       3.4
P1        24    13.61       4.1
P1        48    14.35       4.4
P1        24    13.64       5.3
P-1       48    14.33       7.0
P1        24    14.19       7.4

The lowest of them:
P1; a 6.452, b 6.791, c 7.227, α 80.6, β 89.1, γ 89.7
Ca 0.266 0.420 0.556
Ca 0.219 0.027 0.946
Cr 0.753 0.124 0.179
Cr 0.815 0.663 0.511
Ga 0.766 0.138 0.674
Ga 0.070 0.458 0.111
O 0.495 0.615 0.888
O 0.520 0.740 0.986
F 0.801 0.858 0.291
F 0.537 0.612 0.480
F 0.788 0.400 0.068
F 0.090 0.701 0.577
F 0.056 0.131 0.643
F 0.482 0.163 0.728
F 0.477 0.086 0.132
F 0.949 0.492 0.356
F 0.804 0.414 0.690
F 0.047 0.159 0.202
F 0.829 0.062 0.935
F 0.080 0.721 0.016
F 0.693 0.194 0.420
F 0.307 0.436 0.242
F 0.171 0.369 0.894
F 0.739 0.865 0.662
Ca has 7 or 8 O/F at 2.19–2.73 Å; Cr has 6 F at 1.84–1.96 Å; Ga has 6 F at 1.81–2.04 Å; O–O contacts of 1.20 Å.
